# A search for non-collinear orders for Eu: Eu3LuMg

Its self-consistent runs, the preliminary ones and those for corrections included. Energies and band edges depend on the program, functional, cutoff and k-points
| Program | Functional | Cutoff (eV) | Cell | Å³/atom | k-points | Energy (eV) | Pressure (GPa) | Largest force (eV/Å) |
| --- | --- | --- | --- | --- | --- | --- | --- | --- |
| Our DFT code | r2scan+rvv10 (spin) | 420 | Eu2 | 40.980 | 30 | −17555.40049 | 0.197 | 0.0000 |
| Our DFT code | r2scan+rvv10 (spin) | 420 | Eu2 | 40.980 | 30 | −17555.22013 | 0.442 | 0.0000 |
| Our DFT code | r2scan+rvv10 (spin) | 420 | Eu4 | 40.980 | 30 | −35110.55990 | 0.128 | 0.1330 |
| Our DFT code | r2scan+rvv10 (spin) | 420 | Eu4 | 40.980 | 30 | −35110.30240 | 0.479 | 0.1111 |
| Our DFT code | r2scan+rvv10 (spin) | 420 | Eu4 | 40.980 | 25 | −35110.78387 | 0.059 | 0.3177 |
| Our DFT code | r2scan+rvv10 (spin) | 420 | Eu4 | 40.980 | 36 | −35110.37494 | 0.340 | 0.2419 |
| Our DFT code | r2scan+rvv10 (spin) | 420 | Eu8 | 40.980 | 20 | −70220.54366 | 0.438 | 0.0822 |
| Our DFT code | r2scan+rvv10 (spin) | 420 | Eu8 | 40.980 | 20 | −70221.30368 | 0.170 | 0.3069 |
| Our DFT code | r2scan+rvv10 (non-collinear) | 420 | Eu6 | 40.980 | 20 | −52666.28635 |  |  |
| Our DFT code | r2scan+rvv10 (non-collinear) | 420 | Eu10 | 40.980 | 24 | −87777.26881 |  |  |
| Our DFT code | r2scan+rvv10 (spin) | 420 | Eu8 | 40.980 | 22 | −70221.56997 | 0.153 | 0.2476 |
| Our DFT code | r2scan+rvv10 (spin) | 500 | Eu2 | 40.980 | 56 | −17555.41964 | 0.150 | 0.0000 |
| Our DFT code | r2scan+rvv10 (non-collinear) | 500 | Eu10 | 41.396 | 36 | −87777.36227 | 0.001 | 0.0000 |
| Our DFT code | r2scan+rvv10 (spin) | 500 | Eu10 | 41.396 | 36 | −87777.06324 | 0.001 | 0.2545 |
